# Optical properties: Si3Sn2Se9O, polymorph F1-6

The nominal charges in Si3Sn2Se9O are Si +4, Sn +4, Se -2 and O -2.

Optical properties of Si3Sn2Se9O in polymorph F1-6
Structure: F1-6 (P1), 45 atoms
Method: independent electrons in r²SCAN+rVV10, shifted by 0.60 eV to HSE06's gap
Left out: excitons, local fields (not in the ±; a field response has them), transitions that need a phonon, spin–orbit coupling in the spectrum, bands over 23 eV up
Not converged: absorption just above the edge, and so its onset and a film's efficiency


VASP, diagonal of the static dielectric tensor before the shift (principal values and birefringence use the whole tensor)
     E(ev)        X           Y           Z
    0.000000    5.876024    6.952677    6.366164

VASP, HSE06's levels at the band edges (eV)
 k-point     4 :       0.4000    0.0000    0.5000
  band No.  band energies     occupation
    149       1.3304      2.00000
    150       1.4208      2.00000
    151       3.9788      0.00000
    152       4.1934      0.00000
 k-point     1 :       0.0000    0.0000    0.0000
  band No.  band energies     occupation
    149       1.1612      2.00000
    150       1.3254      2.00000
    151       3.7046      0.00000
    152       4.0844      0.00000

Direct transitions in r²SCAN+rVV10, with oscillator strengths f along x, y, z
lowest: 1.798 eV at Γ, (Se p 94%) → (Se p 54%, Sn s 22% and Se s 13%), f = 1.1307, 0.0332, 0.2273

First and highest prominent peaks of the mean ε₂ below 12 eV
6.12 eV: 8.37, Se p → Se p 31% and Se p → Sn p 16%

Highest prominent peak of the loss function below 23 eV
19.5 eV: 3.08

Colour of daylight after 10 µm (CIELAB)
after the shift: L* 93, a* -6, b* 142
with no shift: L* 1, a* 7, b* 1

Values (± is the change between k-meshes, and at least the last digit)
Gap in r²SCAN+rVV10 (eV): 1.68
Gap in HSE06 (eV): 2.28 ± 0.01
Least direct gap after the shift (eV): 2.40 ± 0.01
Gap in HSE06 with r²SCAN's spin–orbit change (eV): 2.28 ± 0.01
Mean electronic permittivity after the shift: 5.83 ± 0.01
Most that the missing bands could add to it, by the sum rule: 0.12
Mean permittivity with no shift: 6.40
Mean index at 589 nm: 2.624 ± 0.002
Birefringence at 589 nm without local fields: 0.272 ± 0.003
Energy at which absorption first reaches 1 per µm (eV): 2.43 ± 0.04
Absorption 0.5 eV above the least direct gap (1/µm): 9.8 ± 0.6
Exciton's radius in the hydrogen model (Å): 6.9 (under the model's least radius, 8; binding: no value)
Ideal solar efficiency of a 500 nm film (%): 12.8 ± 0.6
Solar limit of a perfect absorber with the same gap (%): 16.8 ± 0.1

Wall time and hardware
Rough PBE steps, only to start the orbitals (for the spectrum), in VASP at 600 eV, 45 atoms of F1-6 (P1), 6 k-points, 192 bands: 392 s on 16 CPU cores (Intel(R) Xeon(R) Processor)
r²SCAN+rVV10, self-consistent (for the spectrum), in VASP at 600 eV, 45 atoms of F1-6 (P1), 6 k-points, 192 bands: 567 s on 16 CPU cores (Intel(R) Xeon(R) Processor)
r²SCAN+rVV10, dielectric function at the held density (for the spectrum), in VASP at 600 eV, 45 atoms of F1-6 (P1), 5 k-points, 496 bands: 648 s on 16 CPU cores (Intel(R) Xeon(R) Processor)
r²SCAN+rVV10, dielectric function at the held density (for the spectrum), in VASP at 600 eV, 45 atoms of F1-6 (P1), 21 k-points, 496 bands: 2982 s on 16 CPU cores (Intel(R) Xeon(R) Processor)
r²SCAN+rVV10, dipoles at single k-points at the held density (for the spectrum), in VASP at 600 eV, 45 atoms of F1-6 (P1), 3 k-points, 208 bands: 430 s on 16 CPU cores (Intel(R) Xeon(R) Processor)
Rough PBE steps, only to start the orbitals (for HSE06's gap), in VASP at 500 eV, 45 atoms of F1-6 (P1), 3 k-points, 191 bands: 122 s on 16 CPU cores (AMD EPYC)
r²SCAN, self-consistent (for HSE06's gap), in VASP at 500 eV, 45 atoms of F1-6 (P1), 3 k-points, 191 bands: 217 s on 16 CPU cores (AMD EPYC)
r²SCAN, continued with the band edges' points (for HSE06's gap), in VASP at 500 eV, 45 atoms of F1-6 (P1), 4 k-points, 191 bands: 249 s on 16 CPU cores (AMD EPYC)
HSE06, self-consistent from converged r²SCAN orbitals (for HSE06's gap), in VASP at 500 eV, 45 atoms of F1-6 (P1), 4 k-points, 176 bands: 1665 s on 16 CPU cores (AMD EPYC)
Rough PBE steps, only to start the orbitals (for the error bar of HSE06's gap), in VASP at 500 eV, 45 atoms of F1-6 (P1), 2 k-points, 192 bands: 59 s on 16 CPU cores (AMD EPYC)
r²SCAN, self-consistent (for the error bar of HSE06's gap), in VASP at 500 eV, 45 atoms of F1-6 (P1), 2 k-points, 192 bands: 85 s on 16 CPU cores (AMD EPYC)
r²SCAN, continued with the band edges' points (for the error bar of HSE06's gap), in VASP at 500 eV, 45 atoms of F1-6 (P1), 3 k-points, 192 bands: 94 s on 16 CPU cores (AMD EPYC)
HSE06, self-consistent from converged r²SCAN orbitals (for the error bar of HSE06's gap), in VASP at 500 eV, 45 atoms of F1-6 (P1), 3 k-points, 176 bands: 628 s on 16 CPU cores (AMD EPYC)
Rough PBE steps, only to start the orbitals (for the spin–orbit change), in VASP at 500 eV, 45 atoms of F1-6 (P1), 2 k-points, 192 bands: 85 s on 16 CPU cores (AMD EPYC)
r²SCAN, self-consistent (for the spin–orbit change), in VASP at 500 eV, 45 atoms of F1-6 (P1), 2 k-points, 192 bands: 132 s on 16 CPU cores (AMD EPYC)
r²SCAN, continued with the band edges' points (for the spin–orbit change), in VASP at 500 eV, 45 atoms of F1-6 (P1), 3 k-points, 192 bands: 196 s on 16 CPU cores (AMD EPYC)
Rough PBE steps, only to start the orbitals of spinors (for the spin–orbit change), in VASP at 500 eV, 45 atoms of F1-6 (P1), 3 k-points, 384 bands: 708 s on 16 CPU cores (AMD EPYC)
r²SCAN with spin–orbit coupling, self-consistent (for the spin–orbit change), in VASP at 500 eV, 45 atoms of F1-6 (P1), 3 k-points, 384 bands: 1590 s on 16 CPU cores (AMD EPYC)
r²SCAN with spin–orbit coupling, continued with the band edges' points (for the spin–orbit change), in VASP at 500 eV, 45 atoms of F1-6 (P1), 4 k-points, 384 bands: 1135 s on 16 CPU cores (AMD EPYC)

Further known sources of error: the limited number of empty bands.
